# The study of self-trapping for S3: Er3Al4O4F13

Its other runs
| Program | Run | Functional | Cutoff or basis | Atoms | k-mesh | Energy (eV) | Levels round the gap (eV) |
| --- | --- | --- | --- | --- | --- | --- | --- |
| VASP | supercell | pbesol | 420 eV | 96 | one point | −660.30125 | 1.825 1.871 7.800 7.952 |
| VASP | supercell | r2scan+rvv10 | 420 eV | 96 | one point | −1132.53229 | 1.486 1.522 8.033 8.116 |
| VASP | supercell distorted for a carrier | pbesol | 420 eV | 96 | one point | −659.54822 | 1.925 1.988 6.484 7.521 |
| VASP | supercell distorted for a carrier | pbesol | 420 eV | 96 | one point | −657.71703 | 1.934 1.996 4.703 7.496 |
| VASP | supercell distorted for a carrier | pbesol | 420 eV | 96 | one point | −658.40197 | 1.934 2.114 5.460 7.684 |
| VASP | supercell distorted for a carrier | pbesol | 420 eV | 96 | one point | −659.54867 | 1.923 1.985 6.482 7.527 |
| VASP | supercell distorted for a carrier | r2scan+rvv10 | 420 eV | 96 | one point | −1131.76138 | 1.600 1.653 6.554 7.680 |
| VASP | supercell distorted for a carrier | r2scan+rvv10 | 420 eV | 96 | one point | −1129.94630 | 1.616 1.658 5.028 7.699 |
| VASP | supercell | pbesol | 420 eV | 96 | one point | −660.30008 | 1.822 1.868 7.797 7.949 |
| VASP | supercell | pbesol | 420 eV | 96 | one point | −660.29206 | 1.824 1.869 7.806 7.958 |
| VASP | supercell distorted for a carrier | pbesol | 420 eV | 96 | one point | −659.85838 | 1.919 1.981 7.051 7.290 |
| VASP | supercell distorted for a carrier | pbesol | 420 eV | 96 | one point | −659.28287 | 1.918 1.995 6.367 7.261 |
| VASP | supercell distorted for a carrier | r2scan+rvv10 | 420 eV | 96 | one point | −1131.42876 | 1.595 1.669 6.371 7.327 |
